# Charges and bonding: Ba12Mg7Be2As6Cl24, polymorph F3

Calculated with VASP (r²SCAN+rVV10, r²SCAN and HSE06).

The nominal charges in Ba12Mg7Be2As6Cl24 are Ba +2, Mg +2, Be +2, As -3 and Cl -1.

Charges and bonding of Ba12Mg7Be2As6Cl24 in polymorph F3
Structure: F3-1 (P1), 51 atoms, standing for 100% of the weight at 300 K
That share includes any other orderings that were assigned to it
Method: Bader basins of the density in r²SCAN with rVV10, by critic2

Bader charges (e) and basin volumes (Å³), as each element's mean (± is the change with lighter settings and to HSE06, and at least 0.01)
Ba: +1.60 ± 0.01, nominal charge +2, volume 27.3, sites from +1.49 to +1.64
Mg: +1.57 ± 0.02, nominal charge +2, volume 7.0, sites from +1.56 to +1.59
Be: +1.55 ± 0.03, nominal charge +2, volume 3.2, sites from +1.51 to +1.58
As: -2.24 ± 0.03, nominal charge -3, volume 44.3, sites from -2.26 to -2.21
Cl: -0.83 ± 0.01, nominal charge -1, volume 33.4, sites from -0.89 to -0.79
Nominal charges are assumed with the formula, for every polymorph alike, and need not be this structure's oxidation states

Hirshfeld charges (e), as each element's mean
Ba +0.33, Mg +0.18, Be 0.00, As -0.24, Cl -0.16

Least density on the line between neighbours (e/Å³), as a mean, with their mean distance and the ELF there
Be–As: 0.33 at 2.28 Å, ELF 0.71
Be–Cl: 0.31 at 2.10 Å, ELF 0.53
Mg–Cl: 0.22 at 2.40 Å, ELF 0.66
Mg–As: 0.20 at 2.64 Å, ELF 0.73
Ba–Cl: 0.13 at 3.18 Å, ELF 0.08
Mg–Be: 0.12 at 2.97 Å, ELF 0.26
Ba–As: 0.11 at 3.53 Å, ELF 0.11
Mg–Mg: 0.10 at 3.17 Å, ELF 0.30
Only the outer shell of Mg and Be counts in this ELF, which raises it beside those elements even where a bond is ionic. A high value there doesn't show covalent bonding.

Range of the smooth density's electrostatic energy at the nuclei, among each element's sites (eV; not core levels: no exchange, correlation or one-centre terms)
Ba 0.66, Mg 0.39, Be 0.54, As 0.28, Cl 0.74

Wall time and hardware
Rough PBE steps, only to start the orbitals (for the charges), in VASP at 600 eV, 51 atoms of F3-1 (P1), 4 k-points, 244 bands: 271 s on 16 CPU cores (AMD EPYC)
r²SCAN+rVV10, self-consistent (for the charges), in VASP at 600 eV, 51 atoms of F3-1 (P1), 4 k-points, 244 bands: 569 s on 16 CPU cores (AMD EPYC)
r²SCAN+rVV10, ELF of converged orbitals (for the charges), in VASP at 600 eV, 51 atoms of F3-1 (P1), 4 k-points, 244 bands: 21 s on 16 CPU cores (AMD EPYC)
Rough PBE steps, only to start the orbitals (for the charges' error bars), in VASP at 500 eV, 51 atoms of F3-1 (P1), 2 k-points, 244 bands: 121 s on 16 CPU cores (AMD EPYC)
r²SCAN, self-consistent (for the charges' error bars), in VASP at 500 eV, 51 atoms of F3-1 (P1), 2 k-points, 244 bands: 182 s on 16 CPU cores (AMD EPYC)
HSE06, self-consistent from converged r²SCAN orbitals (for the charges' error bars), in VASP at 500 eV, 51 atoms of F3-1 (P1), 2 k-points, 248 bands: 1468 s on 16 CPU cores (AMD EPYC)
Bader basins in critic2, 51 atoms of F3-1 (P1), grid 120×200×300: 33.6 s with 16 CPU threads (AMD EPYC)
Hirshfeld charges in critic2, 51 atoms of F3-1 (P1), grid 120×200×300: 43.7 s with 16 CPU threads (AMD EPYC)
